# A search for the easiest hydrolysis for F2-1: Na13Li5Cu4Ag2Cl24

Its self-consistent runs, the preliminary ones and those for corrections included. Energies and band edges depend on the cutoff and k-points, and different programs and functionals share no zero
| Program | Functional | Cutoff (eV) | Cell | Å³/atom | k-points | Energy (eV) | Pressure (GPa) | Largest force (eV/Å) |
| --- | --- | --- | --- | --- | --- | --- | --- | --- |
| VASP | r2scan+rvv10 (spin) | 500 | Ag1Cl1 | 21.444 | 10 | −25.80402 |  | 0.0000 |
| VASP | r2scan+rvv10 | 600 | Ag1Cl1 | 20.829 | 8 | −25.82017 | 0.029 | 0.0000 |
| VASP | r2scan+rvv10 | 600 | Ag1Cl1 | 20.829 | 29 | −25.83056 | 0.046 | 0.0000 |
| VASP | r2scan+rvv10 (spin) | 500 | Cl4Cu3 | 20.841 | 8 | −59.62369 |  | 0.0148 |
| VASP | r2scan+rvv10 | 600 | Cl4Cu3 | 20.210 | 12 | −59.58396 | −0.015 | 0.0041 |
| VASP | r2scan+rvv10 (spin) | 500 | Cl4Cu3 | 20.210 | 18 | −59.60930 |  | 0.0197 |
| VASP | r2scan+rvv10 | 500 | Cl4Cu3 | 20.210 | 18 | −59.59861 |  | 0.0186 |
| VASP | r2scan+rvv10 (spin) | 500 | Cl4Cu3 | 20.210 | 18 | −59.60930 |  | 0.0210 |
| VASP | r2scan+rvv10 (spin) | 500 | Cl4Cu3 | 20.210 | 21 | −59.60930 |  | 0.0203 |
| VASP | r2scan+rvv10 (spin) | 600 | Cl4Cu3 | 20.210 | 48 | −59.61347 | 0.206 | 0.0221 |
| VASP | r2scan+rvv10 (spin) | 500 | Li1Cl1 | 16.998 | 10 | −14.03082 |  | 0.0000 |
| VASP | r2scan+rvv10 | 600 | Li1Cl1 | 16.451 | 10 | −14.03993 | −0.006 | 0.0000 |
| VASP | r2scan+rvv10 | 600 | Li1Cl1 | 16.451 | 35 | −14.04104 | 0.012 | 0.0000 |
| VASP | r2scan+rvv10 (spin) | 500 | Na1Cl1 | 21.943 | 10 | −13.30872 |  | 0.0000 |
| VASP | r2scan+rvv10 | 600 | Na1Cl1 | 21.407 | 8 | −13.31157 | 0.001 | 0.0000 |
| VASP | r2scan+rvv10 | 600 | Na1Cl1 | 21.407 | 22 | −13.31332 | 0.087 | 0.0000 |
| VASP | r2scan+rvv10 | 600 | O1H2 | 650.000 | 1 | −15.06426 | −0.002 | 0.0012 |
| VASP | r2scan+rvv10 | 600 | Cl1H1 | 975.000 | 1 | −10.09776 | −0.000 | 0.0006 |
| VASP | r2scan+rvv10 | 600 | Cl1H1 | 975.000 | 1 | −10.09773 | −0.000 | 0.0006 |
| VASP | r2scan+rvv10 (spin) | 500 | Cu8H12Cl4O12 | 10.569 | 6 | −251.14375 |  | 0.4164 |
| VASP | r2scan+rvv10 (spin) | 600 | Cu8H12Cl4O12 | 10.296 | 6 | −251.33620 | −0.059 | 0.0208 |
| VASP | r2scan+rvv10 (spin) | 600 | Cu8H12Cl4O12 | 10.296 | 36 | −251.33574 | −0.151 | 0.0203 |
| VASP | r2scan+rvv10 | 500 | Cu8H12Cl4O12 | 10.296 | 11 | −249.15986 |  | 0.5406 |
| VASP | r2scan+rvv10 (spin) | 500 | Cu8H12Cl4O12 | 10.296 | 11 | −251.30982 |  | 0.0772 |
| VASP | r2scan+rvv10 (spin) | 500 | Cu8H12Cl4O12 | 10.296 | 11 | −251.28513 |  | 0.1206 |
| VASP | r2scan+rvv10 (spin) | 500 | Cu8H12Cl4O12 | 10.296 | 11 | −251.41833 |  | 0.1802 |
| VASP | r2scan+rvv10 (spin) | 500 | Cu8H12Cl4O12 | 10.296 | 11 | −251.47587 |  | 0.2328 |
| VASP | r2scan+rvv10 (spin) | 500 | Cu8H12Cl4O12 | 10.296 | 11 | −251.47212 |  | 0.2245 |
| VASP | r2scan+rvv10 (spin) | 500 | Cu8H12Cl4O12 | 10.296 | 11 | −251.48208 |  | 0.2479 |
| VASP | r2scan+rvv10 (spin) | 500 | Cu8H12Cl4O12 | 10.296 | 11 | −251.39275 |  | 0.1863 |
| VASP | r2scan+rvv10 (spin) | 600 | Cu8H12Cl4O12 | 10.296 | 22 | −251.50838 | −0.232 | 0.2026 |
| VASP | r2scan+rvv10 (spin) | 500 | Na3Ag1Cl4 | 21.967 | 8 | −65.69444 |  | 0.0060 |
| VASP | r2scan+rvv10 | 600 | Na3Ag1Cl4 | 21.201 | 5 | −65.72911 | 0.034 | 0.0009 |
| VASP | r2scan+rvv10 | 600 | Na3Ag1Cl4 | 21.201 | 20 | −65.74154 | 0.103 | 0.0002 |
| VASP | r2scan+rvv10 (spin) | 500 | Na5Cl6Li1 | 21.153 | 10 | −80.46149 |  | 0.0303 |
| VASP | r2scan+rvv10 | 600 | Na5Cl6Li1 | 20.565 | 8 | −80.49197 | 0.021 | 0.0051 |
| VASP | r2scan+rvv10 | 600 | Na5Cl6Li1 | 20.565 | 33 | −80.49394 | 0.132 | 0.0044 |
| VASP | r2scan+rvv10 (spin) | 500 | Cu8H12Cl4O12 | 10.526 | 8 | −251.14057 |  | 0.4480 |
| VASP | r2scan+rvv10 (spin) | 600 | Cu8H12Cl4O12 | 10.272 | 8 | −251.36111 | −0.027 | 0.0286 |
| VASP | r2scan+rvv10 (spin) | 600 | Cu8H12Cl4O12 | 10.272 | 22 | −251.36034 | −0.067 | 0.0290 |
| VASP | r2scan+rvv10 | 500 | Cu8H12Cl4O12 | 10.272 | 10 | −249.23962 |  | 0.5512 |
| VASP | r2scan+rvv10 (spin) | 500 | Cu8H12Cl4O12 | 10.272 | 10 | −251.34606 |  | 0.0547 |
| VASP | r2scan+rvv10 (spin) | 500 | Cu8H12Cl4O12 | 10.272 | 10 | −251.42910 |  | 0.1621 |
| VASP | r2scan+rvv10 (spin) | 500 | Cu8H12Cl4O12 | 10.272 | 10 | −251.44490 |  | 0.1643 |
| VASP | r2scan+rvv10 (spin) | 500 | Cu8H12Cl4O12 | 10.272 | 10 | −251.35090 |  | 0.1198 |
| VASP | r2scan+rvv10 (spin) | 500 | Cu8H12Cl4O12 | 10.272 | 10 | −251.50137 |  | 0.1825 |
| VASP | r2scan+rvv10 (spin) | 600 | Cu8H12Cl4O12 | 10.272 | 20 | −251.51640 | −0.117 | 0.1396 |
| VASP | r2scan+rvv10 (spin) | 500 | Cu4H4Cl4O4 | 12.693 | 11 | −116.32262 |  | 0.3271 |
| VASP | r2scan+rvv10 (spin) | 600 | Cu4H4Cl4O4 | 12.507 | 11 | −116.42069 | 0.070 | 0.0173 |
| VASP | r2scan+rvv10 (spin) | 600 | Cu4H4Cl4O4 | 12.507 | 46 | −116.41978 | 0.001 | 0.0201 |
| VASP | r2scan+rvv10 | 500 | Cu4H4Cl4O4 | 12.507 | 20 | −115.43499 |  | 0.4539 |
| VASP | r2scan+rvv10 (spin) | 500 | Cu4H4Cl4O4 | 12.507 | 20 | −116.42046 |  | 0.0520 |
| VASP | r2scan+rvv10 (spin) | 500 | Cu4H4Cl4O4 | 12.507 | 20 | −116.47514 |  | 0.1702 |
| VASP | r2scan+rvv10 (spin) | 500 | Cu4H4Cl4O4 | 12.507 | 20 | −116.48559 |  | 0.1517 |
| VASP | r2scan+rvv10 (spin) | 500 | Cu8H8Cl8O8 | 12.507 | 12 | −232.94365 |  | 0.1568 |
| VASP | r2scan+rvv10 (spin) | 600 | Cu4H4Cl4O4 | 12.507 | 40 | −116.48530 | −0.074 | 0.1016 |
| VASP | r2scan+rvv10 (spin) | 500 | Na4Ag1Cl5 | 21.953 | 9 | −78.99298 |  | 0.0196 |
| VASP | r2scan+rvv10 | 600 | Na4Ag1Cl5 | 21.235 | 6 | −79.04038 | 0.027 | 0.0055 |
| VASP | r2scan+rvv10 | 600 | Na4Ag1Cl5 | 21.235 | 24 | −79.04190 | 0.128 | 0.0052 |
| VASP | r2scan+rvv10 (spin) | 500 | Cu4Li2Cl8 | 18.862 | 10 | −112.12367 |  | 0.1153 |
| VASP | r2scan+rvv10 (spin) | 600 | Cu4Li2Cl8 | 18.596 | 10 | −112.15432 | 0.018 | 0.0050 |
| VASP | r2scan+rvv10 (spin) | 600 | Cu4Li2Cl8 | 18.596 | 34 | −112.15460 | 0.037 | 0.0049 |
| VASP | r2scan+rvv10 | 500 | Cu4Li2Cl8 | 18.596 | 14 | −111.89604 |  | 0.1055 |
| VASP | r2scan+rvv10 (spin) | 500 | Cu4Li2Cl8 | 18.596 | 14 | −112.14172 |  | 0.0051 |
| VASP | r2scan+rvv10 (spin) | 500 | Cu4Li2Cl8 | 18.596 | 14 | −112.14172 |  | 0.0041 |
| VASP | r2scan+rvv10 (spin) | 500 | Cu4Li2Cl8 | 18.596 | 14 | −112.12826 |  | 0.0262 |
| VASP | r2scan+rvv10 (spin) | 500 | Cu8Li4Cl16 | 18.596 | 11 | −224.27353 |  | 0.0242 |
| VASP | r2scan+rvv10 (spin) | 500 | Cu4Li2Cl8 | 18.596 | 17 | −112.14204 |  | 0.0056 |
| VASP | r2scan+rvv10 (spin) | 600 | Cu4Li2Cl8 | 18.596 | 24 | −112.15414 | 0.043 | 0.0048 |
